# Thermal expansion and heat capacity: Cs16ScGaFeCoH28, polymorph S34

The nominal charges in Cs16ScGaFeCoH28 are Cs +1, Sc +3, Ga +3, Fe +3, Co +3 and H -1.

Thermal expansion and heat capacity of polymorph S34, from harmonic phonons in the learned potential
| At 300 K | Value | Error bar | The bar covers |
| --- | --- | --- | --- |
| Volume expansion, first order (10⁻⁶/K) | 116.2 | ±99.5 | supercell, mesh and strain; the two theories |
| Grüneisen parameter, αBV/Cv | 1.20 | ±1.02 | supercell, mesh and strain; the two theories |
| Cp (J/(K mol of atoms)) | 17.26 | ±1.24 | supercell, mesh and strain; the expansion's bar |
| Vibrational entropy (J/(K mol of atoms)) | 27.47 | ±0.05 | supercell, mesh and strain |
| Static bulk modulus (GPa) | 11.9 | ±0.1 | supercell, mesh and strain |
| Cp (J/(g K)) | 0.347 | ±0.025 | supercell, mesh and strain; the expansion's bar |
| Debye temperature of the hot limit, from the mean square frequency (K) | 1354 | not calculated | nothing |

Linear expansion of S34 at 300 K, to first order (10⁻⁶/K)
| Run | Along a | Along b | Along c | Least principal value | Middle | Greatest |
| --- | --- | --- | --- | --- | --- | --- |
| Main | 76.0 | 57.4 | 14.3 | −36.5 | 46.1 | 106.7 |
| Repeated with other settings | 57.3 | 62.2 | 28.8 | −29.5 | 50.9 | 102.4 |

Against temperature
| T (K) | Volume expansion, first order (10⁻⁶/K) | Volume expansion, quasi-harmonic over volume (10⁻⁶/K) | Cp, first order (J/(g K)) | Bulk modulus, quasi-harmonic over volume (GPa) |
| --- | --- | --- | --- | --- |
| 100 | 84.8 | 28.7 | 0.209 | 12.3 |
| 200 | 104.0 | 37.8 | 0.282 | 13.4 |
| 300 | 116.2 | none | 0.347 | none |

Sources of the error bar on the first-order volume expansion of S34, added in quadrature
| Source | Arithmetic | Change (10⁻⁶/K) |
| --- | --- | --- |
| supercell, mesh and strain | 123.88 − 116.22 | 7.66 |
| the two theories | (37.83 − 103.98) × 300/200 | −99.22 |

Limits and warnings
No bar covers anharmonicity beyond the quasi-harmonic level or the functional's error.
Even at 100 K the two routes give 84.8 and 28.7 × 10⁻⁶/K for S34, so their difference may be partly numerical.
The potential has no spins, so magnetic order, its heat capacity and its coupling to the lattice are left out.
In S34 44% of the rms force at 300 K isn't harmonic, so its values at that temperature and above are rough.
For Ga in S34 44% of the rms force isn't harmonic at 100 K, so that element's motion is rough from there.
No separate long-range electric term is added to the phonons, so the splitting of longitudinal from transverse optical modes is missing at Γ and rough near it.
Values above room temperature assume that the phase survives.

Wall time and hardware
The relaxation and the phonons at rest, under strain and at each volume, with their tests, in the learned potential, for S34 (48 atoms in the cell): 37 s on one H100 and 20 CPU cores, both shared with up to five other calculations.


The quasi-harmonic bulk modulus rises on warming here, which is suspect. The scan over volume keeps the shape of least static
  energy at each volume, and not that of least free energy. In another structure, where that was tested by freeing all six
  strains, it had left the expansion above 300 K too low. So the quasi-harmonic values are rough, most of all when hot.